# Inelastic neutron scattering: TiMn2Se4O2, polymorph S26

The nominal charges in TiMn2Se4O2 are Ti +4, Mn +4, Se -2 and O -2.

Inelastic neutron scattering of polymorph S26: peaks of a powder's coherent one-phonon spectrum at 20 K, from the learned potential's phonons, averaged over Q from 2 to 10 1/Å
A peak is a bin, 1.31 meV wide, that stands over three combined standard errors above the dip between it and any higher one. The search starts after the first bin that lies wholly above 0.1 THz, and at most the ten highest are listed.
| Energy (meV) | THz | S (fm² per meV and atom) | Standard error of S over ten batches of directions |
| --- | --- | --- | --- |
| 4.6 | 1.11 | 0.1907 | ±0.0041 |
| 8.5 | 2.06 | 0.2076 | ±0.0029 |
| 21.6 | 5.23 | 0.1105 | ±0.0016 |
| 24.3 | 5.86 | 0.1021 | ±0.0018 |
| 36.0 | 8.72 | 0.0222 | ±0.0011 |
| 41.3 | 9.98 | 0.0232 | ±0.0007 |
| 49.2 | 11.89 | 0.0399 | ±0.0009 |
| 55.7 | 13.47 | 0.0149 | ±0.0005 |
| 81.9 | 19.81 | 0.0161 | ±0.0009 |
| 114.7 | 27.73 | 0.0124 | ±0.0005 |

Limits and warnings
The bars cover the sampling alone. Incoherent scattering, absorption, scattering by several phonons and the modes' widths are left out, as is which Q and E an instrument can reach.
In S26 67% of the rms force at 600 K isn't harmonic, so its values at that temperature and above are rough.
For Mn in S26 59% of the rms force isn't harmonic at 300 K, so that element's motion is rough from there.
No separate long-range electric term is added to the phonons, so the splitting of longitudinal from transverse optical modes is missing at Γ and rough near it.
The potential has no spins, and magnetic scattering is left out.

Wall time and hardware
The phonons, the pair distributions and the neutron spectra together, in the learned potential, for S26 (18 atoms in the cell): 21 s on one H100 and 20 CPU cores, both shared with up to five other calculations.
